# Molecular dynamics: survival, melting and thermal motion: MnAg2B12O21, polymorph S11

The nominal charges in MnAg2B12O21 are Mn +2, Ag +2, B +3 and O -2.

Heating polymorph S11 at 20 K/ps and zero pressure in the learned potential (288 atoms, classical nuclei, and no surface, so a crystal superheats); ± is the standard error over runs, or half the step between readings if larger; sliding layers or chains would also count as lost order and as flow
run   mean order stays under 0.25 (K)  all atoms flow (K)  run ended (K)
1     1720                             1800                2080, flowing
2     1640                             1960                2120, flowing
3     1720                             1920                2080, flowing
mean  1693 ± 27                        1893 ± 48

A slab of the crystal beside its melt
no result: The crystal was to be compared with its melt at 1360 K, but by itself it had lost most of its order at 1350 K, so those runs are set aside.

Fixed temperatures, 50 ps each; ± is from five blocks; the enthalpy is from the crystal at rest; order is 1 at rest, and falls to 0 in a liquid but also where whole layers slide or groups turn; moves are over the last 40 ps, after settling; relaxed is the last frame at 0 K against the start
T set (K)  found (K)  enthalpy (meV/atom)  V (Å³/atom)     mean order  elements' order  atoms beyond 2 Å, 6 Å (%)  relaxed (meV/atom)
300        297        78.3 ± 0.5           10.901 ± 0.019  0.96        0.95 to 0.99     0, 0                       0.0
550        550        145.7 ± 1.6          11.070 ± 0.031  0.92        0.85 to 0.99     0, 0                       0.0
825        825        220.5 ± 3.4          11.228 ± 0.016  0.88        0.81 to 0.98     0, 0                       0.0
1100       1122       303.9 ± 2.6          11.281 ± 0.040  0.83        0.68 to 0.98     0, 0                       0.0
1350       1358       394.2 ± 1.5          12.500 ± 0.149  0.16        0.09 to 0.65     23, 2                      29.0

The runs that lost their order. Lost order needn't be melting: an element whose atoms stay, or that keeps a reflection well above chance (2/√atoms), is still ordered, as when groups turn or layers or chains slide. Its size is the Bragg amplitude per atom, at most 1, over three frames from the last fifth of the run, and only reflections over chance or 0.5 at rest are searched. Indices refer to the smallest cell (a, b, c = 6.29, 8.05, 8.38 Å; α, β, γ = 68°, 80°, 83°), whose axes needn't be the conventional cell's
T (K)  element  atoms  beyond 2 Å  beyond 6 Å  its strongest reflection  at rest  at the end  chance can give
1350   B        96     15          0           1 0 -1                    0.37     0.38        0.20
1350   O        168    38          0           0 1 -3                    0.35     0.20        0.15
1350   Mn       8      1           0           1 0 0                     1.00     0.91        0.71
1350   Ag       16     11          5           1 0 1                     0.97     0.62        0.50

Straight lines through the runs set at 300, 550, 825 and 1100 K, against the temperatures found
volume expansion (10⁻⁶/K)  42 ± 8
heat capacity (k/atom)     3.17 ± 0.04

In polymorph S11 the volume had not settled at fixed temperature: over the 20 ps in which it was averaged, it drifted by +7.6% at 1350 K. So that run's volume and enthalpy aren't equilibrium values, which the ± doesn't cover.

Motion with no defects put in: the thermal factor B at 300 K, which is 8π² times an atom's variance along one direction, among those that kept to one site; and the moves from start to end of 40 ps at 1100 K; D is an upper limit where under two atoms went 6 Å
element  B (Å²)       atoms in B  atoms beyond 2 Å  beyond 6 Å  D (cm²/s)
B        0.58 ± 0.01  96          0 of 96           0           not resolved
O        0.91 ± 0.02  168         0 of 168          0           not resolved
Mn       0.40 ± 0.03  8           0 of 8            0           not resolved
Ag       3.67 ± 0.47  16          1 of 16           0           not resolved

Wall time and hardware
Molecular dynamics (heating, beside the melt, fixed temperatures) in the learned potential, 288 to 864 atoms, 433784 configurations: 1810 s on one NVIDIA H100 shared with up to 1 other run
